# Phonons of F1-1 in DFT: Sr3Sn2Mo7O28

Calculated with VASP (r²SCAN+rVV10) and phonopy.

## The displacements

| Run | Atom | Displacement (Å) | Energy above the undisplaced cell (meV) | Restoring force over displacement (eV/Å²) | Electronic steps |
| --- | --- | --- | --- | --- | --- |
| 1 | O 1 | 0.0128 0.0154 0.0000 | 1.63 | 9.043 | 11 |
| 2 | O 1 | −0.0000 −0.0070 0.0187 | 0.99 | 4.312 | 11 |
| 3 | O 1 | 0.0153 −0.0129 0.0000 | 6.82 | 34.274 | 11 |
| 4 | O 3 | 0.0128 0.0154 0.0000 | 5.11 | 26.944 | 11 |
| 5 | O 3 | −0.0000 −0.0070 0.0187 | 2.46 | 14.643 | 11 |
| 6 | O 3 | 0.0153 −0.0129 0.0000 | 1.51 | 6.482 | 11 |
| 7 | O 5 | 0.0128 0.0154 0.0000 | 3.09 | 14.276 | 11 |
| 8 | O 5 | −0.0000 −0.0070 0.0187 | 2.30 | 12.148 | 11 |
| 9 | O 5 | 0.0153 −0.0129 0.0000 | 4.18 | 18.975 | 11 |
| 10 | O 7 | 0.0128 0.0154 0.0000 | 2.25 | 10.874 | 11 |
| 11 | O 7 | −0.0000 −0.0070 0.0187 | 1.63 | 8.010 | 11 |
| 12 | O 7 | 0.0153 −0.0129 0.0000 | 7.45 | 39.337 | 11 |
| 13 | O 9 | 0.0128 0.0154 0.0000 | 2.71 | 14.701 | 11 |
| 14 | O 9 | −0.0000 −0.0070 0.0187 | 3.62 | 12.829 | 11 |
| 15 | O 9 | 0.0153 −0.0129 0.0000 | 2.82 | 12.505 | 11 |
| 16 | O 11 | 0.0128 0.0154 0.0000 | 4.56 | 19.910 | 11 |
| 17 | O 11 | −0.0000 −0.0070 0.0187 | 3.14 | 13.939 | 11 |
| 18 | O 11 | 0.0153 −0.0129 0.0000 | 1.24 | 7.257 | 11 |
| 19 | O 13 | 0.0128 0.0154 0.0000 | 3.80 | 19.503 | 11 |
| 20 | O 13 | −0.0000 −0.0070 0.0187 | 7.66 | 35.697 | 11 |
| 21 | O 13 | 0.0153 −0.0129 0.0000 | 1.45 | 6.292 | 11 |
| 22 | O 15 | 0.0128 0.0154 0.0000 | 3.43 | 18.564 | 11 |
| 23 | O 15 | −0.0000 −0.0070 0.0187 | 3.71 | 18.638 | 11 |
| 24 | O 15 | 0.0153 −0.0129 0.0000 | 3.35 | 16.579 | 11 |
| 25 | O 17 | 0.0128 0.0154 0.0000 | 4.98 | 25.924 | 11 |
| 26 | O 17 | −0.0000 −0.0070 0.0187 | 5.07 | 24.650 | 11 |
| 27 | O 17 | 0.0153 −0.0129 0.0000 | 1.04 | 4.891 | 11 |
| 28 | O 19 | 0.0128 0.0154 0.0000 | 2.60 | 12.208 | 11 |
| 29 | O 19 | −0.0000 −0.0070 0.0187 | 4.62 | 20.949 | 11 |
| 30 | O 19 | 0.0153 −0.0129 0.0000 | 0.92 | 4.911 | 11 |
| 31 | O 21 | 0.0128 0.0154 0.0000 | 3.31 | 16.029 | 11 |
| 32 | O 21 | −0.0000 −0.0070 0.0187 | 2.40 | 13.498 | 11 |
| 33 | O 21 | 0.0153 −0.0129 0.0000 | 1.96 | 10.206 | 11 |
| 34 | O 23 | 0.0128 0.0154 0.0000 | 3.15 | 15.073 | 11 |
| 35 | O 23 | −0.0000 −0.0070 0.0187 | 7.52 | 37.198 | 11 |
| 36 | O 23 | 0.0153 −0.0129 0.0000 | 1.77 | 10.842 | 11 |
| 37 | O 25 | 0.0128 0.0154 0.0000 | 2.63 | 12.992 | 11 |
| 38 | O 25 | −0.0000 −0.0070 0.0187 | 3.70 | 16.385 | 12 |
| 39 | O 25 | 0.0153 −0.0129 0.0000 | 2.55 | 11.797 | 11 |
| 40 | O 27 | 0.0128 0.0154 0.0000 | 2.82 | 14.256 | 11 |
| 41 | O 27 | −0.0000 −0.0070 0.0187 | 1.95 | 9.310 | 11 |
| 42 | O 27 | 0.0153 −0.0129 0.0000 | 5.45 | 27.224 | 11 |
| 43 | O 29 | 0.0128 0.0154 0.0000 | 4.84 | 24.228 | 11 |
| 44 | O 29 | −0.0000 −0.0070 0.0187 | 4.33 | 22.342 | 11 |
| 45 | O 29 | 0.0153 −0.0129 0.0000 | 2.74 | 15.466 | 11 |
| 46 | O 31 | 0.0128 0.0154 0.0000 | 2.08 | 9.586 | 11 |
| 47 | O 31 | −0.0000 −0.0070 0.0187 | 3.84 | 19.917 | 11 |
| 48 | O 31 | 0.0153 −0.0129 0.0000 | 1.84 | 10.151 | 11 |
| 49 | O 33 | 0.0128 0.0154 0.0000 | 3.43 | 18.455 | 11 |
| 50 | O 33 | −0.0000 −0.0070 0.0187 | 1.53 | 6.663 | 11 |
| 51 | O 33 | 0.0153 −0.0129 0.0000 | 5.46 | 23.429 | 11 |
| 52 | O 35 | 0.0128 0.0154 0.0000 | 6.17 | 31.193 | 11 |
| 53 | O 35 | −0.0000 −0.0070 0.0187 | 1.06 | 4.583 | 11 |
| 54 | O 35 | 0.0153 −0.0129 0.0000 | 3.47 | 18.352 | 11 |
| 55 | O 37 | 0.0128 0.0154 0.0000 | 3.19 | 13.068 | 11 |
| 56 | O 37 | −0.0000 −0.0070 0.0187 | 1.27 | 7.545 | 11 |
| 57 | O 37 | 0.0153 −0.0129 0.0000 | 5.11 | 25.821 | 11 |
| 58 | O 39 | 0.0128 0.0154 0.0000 | 1.89 | 10.145 | 11 |
| 59 | O 39 | −0.0000 −0.0070 0.0187 | 3.61 | 13.477 | 11 |
| 60 | O 39 | 0.0153 −0.0129 0.0000 | 3.15 | 12.048 | 11 |
| 61 | O 41 | 0.0128 0.0154 0.0000 | 3.71 | 18.392 | 12 |
| 62 | O 41 | −0.0000 −0.0070 0.0187 | 2.50 | 12.168 | 11 |
| 63 | O 41 | 0.0153 −0.0129 0.0000 | 3.51 | 16.797 | 11 |
| 64 | O 43 | 0.0128 0.0154 0.0000 | 2.28 | 10.617 | 11 |
| 65 | O 43 | −0.0000 −0.0070 0.0187 | 2.44 | 14.824 | 11 |
| 66 | O 43 | 0.0153 −0.0129 0.0000 | 1.40 | 11.373 | 11 |
| 67 | O 45 | 0.0128 0.0154 0.0000 | 2.82 | 13.596 | 11 |
| 68 | O 45 | −0.0000 −0.0070 0.0187 | 1.28 | 5.561 | 11 |
| 69 | O 45 | 0.0153 −0.0129 0.0000 | 6.65 | 34.142 | 11 |
| 70 | O 47 | 0.0128 0.0154 0.0000 | 4.33 | 20.490 | 11 |
| 71 | O 47 | −0.0000 −0.0070 0.0187 | 1.99 | 11.311 | 11 |
| 72 | O 47 | 0.0153 −0.0129 0.0000 | 1.22 | 6.388 | 11 |
| 73 | O 49 | 0.0128 0.0154 0.0000 | 2.17 | 12.983 | 11 |
| 74 | O 49 | −0.0000 −0.0070 0.0187 | 1.65 | 5.567 | 11 |
| 75 | O 49 | 0.0153 −0.0129 0.0000 | 5.42 | 27.012 | 11 |
| 76 | O 51 | 0.0128 0.0154 0.0000 | 2.95 | 12.837 | 11 |
| 77 | O 51 | −0.0000 −0.0070 0.0187 | 5.48 | 28.330 | 11 |
| 78 | O 51 | 0.0153 −0.0129 0.0000 | 1.35 | 7.042 | 11 |
| 79 | O 53 | 0.0128 0.0154 0.0000 | 2.58 | 11.910 | 11 |
| 80 | O 53 | −0.0000 −0.0070 0.0187 | 4.52 | 21.229 | 11 |
| 81 | O 53 | 0.0153 −0.0129 0.0000 | 2.22 | 11.362 | 11 |
| 82 | O 55 | 0.0128 0.0154 0.0000 | 3.89 | 19.661 | 11 |
| 83 | O 55 | −0.0000 −0.0070 0.0187 | 1.19 | 5.985 | 11 |
| 84 | O 55 | 0.0153 −0.0129 0.0000 | 4.12 | 20.976 | 11 |
| 85 | Sr 57 | 0.0128 0.0154 0.0000 | 1.14 | 6.297 | 11 |
| 86 | Sr 57 | −0.0000 −0.0070 0.0187 | 1.83 | 8.153 | 11 |
| 87 | Sr 57 | 0.0153 −0.0129 0.0000 | 1.62 | 7.501 | 11 |
| 88 | Sr 59 | 0.0128 0.0154 0.0000 | 1.70 | 7.198 | 11 |
| 89 | Sr 59 | −0.0000 −0.0070 0.0187 | 1.31 | 6.912 | 11 |
| 90 | Sr 59 | 0.0153 −0.0129 0.0000 | 2.26 | 7.906 | 11 |
| 91 | Sr 61 | 0.0128 0.0154 0.0000 | 1.87 | 8.363 | 11 |
| 92 | Sr 61 | −0.0000 −0.0070 0.0187 | 0.59 | 3.440 | 11 |
| 93 | Sr 61 | 0.0153 −0.0129 0.0000 | 1.24 | 6.339 | 11 |
| 94 | Mo 63 | 0.0128 0.0154 0.0000 | 8.35 | 42.178 | 11 |
| 95 | Mo 63 | −0.0000 −0.0070 0.0187 | 10.83 | 54.388 | 11 |
| 96 | Mo 63 | 0.0153 −0.0129 0.0000 | 8.91 | 43.728 | 11 |
| 97 | Mo 65 | 0.0128 0.0154 0.0000 | 9.58 | 43.733 | 11 |
| 98 | Mo 65 | −0.0000 −0.0070 0.0187 | 7.88 | 44.736 | 11 |
| 99 | Mo 65 | 0.0153 −0.0129 0.0000 | 8.26 | 40.385 | 11 |
| 100 | Mo 67 | 0.0128 0.0154 0.0000 | 9.42 | 47.914 | 11 |
| 101 | Mo 67 | −0.0000 −0.0070 0.0187 | 8.88 | 46.229 | 11 |
| 102 | Mo 67 | 0.0153 −0.0129 0.0000 | 8.73 | 44.131 | 12 |
| 103 | Mo 69 | 0.0128 0.0154 0.0000 | 11.62 | 61.090 | 11 |
| 104 | Mo 69 | −0.0000 −0.0070 0.0187 | 10.75 | 54.978 | 11 |
| 105 | Mo 69 | 0.0153 −0.0129 0.0000 | 13.31 | 63.243 | 11 |
| 106 | Mo 71 | 0.0128 0.0154 0.0000 | 10.42 | 53.098 | 11 |
| 107 | Mo 71 | −0.0000 −0.0070 0.0187 | 8.01 | 42.694 | 11 |
| 108 | Mo 71 | 0.0153 −0.0129 0.0000 | 11.30 | 55.872 | 11 |
| 109 | Mo 73 | 0.0128 0.0154 0.0000 | 9.07 | 47.194 | 11 |
| 110 | Mo 73 | −0.0000 −0.0070 0.0187 | 7.86 | 37.174 | 11 |
| 111 | Mo 73 | 0.0153 −0.0129 0.0000 | 7.68 | 42.350 | 11 |
| 112 | Mo 75 | 0.0128 0.0154 0.0000 | 8.70 | 45.105 | 11 |
| 113 | Mo 75 | −0.0000 −0.0070 0.0187 | 9.69 | 53.649 | 11 |
| 114 | Mo 75 | 0.0153 −0.0129 0.0000 | 10.00 | 53.108 | 11 |
| 115 | Sn 77 | 0.0128 0.0154 0.0000 | 4.24 | 21.732 | 11 |
| 116 | Sn 77 | −0.0000 −0.0070 0.0187 | 4.65 | 23.110 | 11 |
| 117 | Sn 77 | 0.0153 −0.0129 0.0000 | 4.95 | 24.616 | 11 |
| 118 | Sn 79 | 0.0128 0.0154 0.0000 | 3.84 | 20.582 | 11 |
| 119 | Sn 79 | −0.0000 −0.0070 0.0187 | 3.48 | 18.771 | 11 |
| 120 | Sn 79 | 0.0153 −0.0129 0.0000 | 4.19 | 22.117 | 11 |
| 121 | O 1 | −0.0128 −0.0154 −0.0000 | 1.96 | 8.903 | 11 |
| 122 | O 1 | 0.0000 0.0070 −0.0187 | 0.71 | 4.205 | 11 |
| 123 | O 1 | −0.0153 0.0129 −0.0000 | 7.51 | 37.391 | 11 |
| 124 | O 3 | −0.0128 −0.0154 −0.0000 | 5.39 | 25.526 | 11 |
| 125 | O 3 | 0.0000 0.0070 −0.0187 | 3.42 | 14.746 | 11 |
| 126 | O 3 | −0.0153 0.0129 −0.0000 | 1.11 | 6.613 | 11 |
| 127 | O 5 | −0.0128 −0.0154 −0.0000 | 2.71 | 14.720 | 11 |
| 128 | O 5 | 0.0000 0.0070 −0.0187 | 2.50 | 11.832 | 11 |
| 129 | O 5 | −0.0153 0.0129 −0.0000 | 3.39 | 18.880 | 11 |
| 130 | O 7 | −0.0128 −0.0154 −0.0000 | 2.05 | 10.605 | 11 |
| 131 | O 7 | 0.0000 0.0070 −0.0187 | 1.60 | 8.173 | 11 |
| 132 | O 7 | −0.0153 0.0129 −0.0000 | 7.63 | 36.072 | 11 |
| 133 | O 9 | −0.0128 −0.0154 −0.0000 | 3.13 | 14.485 | 13 |
| 134 | O 9 | 0.0000 0.0070 −0.0187 | 1.62 | 13.367 | 11 |
| 135 | O 9 | −0.0153 0.0129 −0.0000 | 2.20 | 12.588 | 11 |
| 136 | O 11 | −0.0128 −0.0154 −0.0000 | 3.55 | 20.667 | 11 |
| 137 | O 11 | 0.0000 0.0070 −0.0187 | 2.45 | 13.995 | 11 |
| 138 | O 11 | −0.0153 0.0129 −0.0000 | 1.63 | 7.137 | 11 |
| 139 | O 13 | −0.0128 −0.0154 −0.0000 | 3.90 | 19.024 | 11 |
| 140 | O 13 | 0.0000 0.0070 −0.0187 | 7.24 | 38.849 | 11 |
| 141 | O 13 | −0.0153 0.0129 −0.0000 | 1.04 | 6.138 | 11 |
| 142 | O 15 | −0.0128 −0.0154 −0.0000 | 3.85 | 17.862 | 11 |
| 143 | O 15 | 0.0000 0.0070 −0.0187 | 3.79 | 18.859 | 11 |
| 144 | O 15 | −0.0153 0.0129 −0.0000 | 3.31 | 16.716 | 11 |
| 145 | O 17 | −0.0128 −0.0154 −0.0000 | 5.09 | 24.453 | 11 |
| 146 | O 17 | 0.0000 0.0070 −0.0187 | 5.02 | 25.792 | 11 |
| 147 | O 17 | −0.0153 0.0129 −0.0000 | 0.95 | 5.059 | 11 |
| 148 | O 19 | −0.0128 −0.0154 −0.0000 | 2.25 | 12.055 | 11 |
| 149 | O 19 | 0.0000 0.0070 −0.0187 | 3.78 | 21.040 | 11 |
| 150 | O 19 | −0.0153 0.0129 −0.0000 | 1.02 | 4.827 | 11 |
| 151 | O 21 | −0.0128 −0.0154 −0.0000 | 3.22 | 16.641 | 11 |
| 152 | O 21 | 0.0000 0.0070 −0.0187 | 2.92 | 13.096 | 11 |
| 153 | O 21 | −0.0153 0.0129 −0.0000 | 2.11 | 10.126 | 11 |
| 154 | O 23 | −0.0128 −0.0154 −0.0000 | 2.88 | 15.004 | 11 |
| 155 | O 23 | 0.0000 0.0070 −0.0187 | 6.80 | 34.407 | 11 |
| 156 | O 23 | −0.0153 0.0129 −0.0000 | 2.60 | 10.979 | 11 |
| 157 | O 25 | −0.0128 −0.0154 −0.0000 | 2.63 | 13.310 | 11 |
| 158 | O 25 | 0.0000 0.0070 −0.0187 | 2.99 | 17.091 | 11 |
| 159 | O 25 | −0.0153 0.0129 −0.0000 | 2.21 | 11.977 | 11 |
| 160 | O 27 | −0.0128 −0.0154 −0.0000 | 2.78 | 13.755 | 11 |
| 161 | O 27 | 0.0000 0.0070 −0.0187 | 1.84 | 9.641 | 11 |
| 162 | O 27 | −0.0153 0.0129 −0.0000 | 5.06 | 25.330 | 11 |
| 163 | O 29 | −0.0128 −0.0154 −0.0000 | 5.17 | 25.787 | 11 |
| 164 | O 29 | 0.0000 0.0070 −0.0187 | 4.41 | 21.388 | 11 |
| 165 | O 29 | −0.0153 0.0129 −0.0000 | 3.43 | 15.373 | 11 |
| 166 | O 31 | −0.0128 −0.0154 −0.0000 | 1.76 | 9.631 | 11 |
| 167 | O 31 | 0.0000 0.0070 −0.0187 | 3.91 | 18.833 | 11 |
| 168 | O 31 | −0.0153 0.0129 −0.0000 | 2.13 | 9.764 | 11 |
| 169 | O 33 | −0.0128 −0.0154 −0.0000 | 3.90 | 18.205 | 11 |
| 170 | O 33 | 0.0000 0.0070 −0.0187 | 1.13 | 6.669 | 11 |
| 171 | O 33 | −0.0153 0.0129 −0.0000 | 4.17 | 24.649 | 11 |
| 172 | O 35 | −0.0128 −0.0154 −0.0000 | 6.67 | 33.097 | 11 |
| 173 | O 35 | 0.0000 0.0070 −0.0187 | 0.81 | 4.783 | 11 |
| 174 | O 35 | −0.0153 0.0129 −0.0000 | 3.97 | 18.832 | 11 |
| 175 | O 37 | −0.0128 −0.0154 −0.0000 | 2.03 | 13.008 | 11 |
| 176 | O 37 | 0.0000 0.0070 −0.0187 | 1.76 | 7.587 | 11 |
| 177 | O 37 | −0.0153 0.0129 −0.0000 | 5.51 | 27.262 | 11 |
| 178 | O 39 | −0.0128 −0.0154 −0.0000 | 2.16 | 10.076 | 11 |
| 179 | O 39 | 0.0000 0.0070 −0.0187 | 1.88 | 14.004 | 11 |
| 180 | O 39 | −0.0153 0.0129 −0.0000 | 1.80 | 12.680 | 11 |
| 181 | O 41 | −0.0128 −0.0154 −0.0000 | 3.74 | 18.871 | 11 |
| 182 | O 41 | 0.0000 0.0070 −0.0187 | 2.34 | 12.041 | 11 |
| 183 | O 41 | −0.0153 0.0129 −0.0000 | 3.28 | 17.156 | 11 |
| 184 | O 43 | −0.0128 −0.0154 −0.0000 | 1.97 | 10.667 | 11 |
| 185 | O 43 | 0.0000 0.0070 −0.0187 | 3.41 | 14.432 | 11 |
| 186 | O 43 | −0.0153 0.0129 −0.0000 | 3.07 | 11.022 | 11 |
| 187 | O 45 | −0.0128 −0.0154 −0.0000 | 2.58 | 13.396 | 11 |
| 188 | O 45 | 0.0000 0.0070 −0.0187 | 0.96 | 5.653 | 11 |
| 189 | O 45 | −0.0153 0.0129 −0.0000 | 6.48 | 31.554 | 11 |
| 190 | O 47 | −0.0128 −0.0154 −0.0000 | 3.64 | 19.309 | 11 |
| 191 | O 47 | 0.0000 0.0070 −0.0187 | 2.57 | 11.476 | 11 |
| 192 | O 47 | −0.0153 0.0129 −0.0000 | 1.37 | 6.552 | 11 |
| 193 | O 49 | −0.0128 −0.0154 −0.0000 | 3.10 | 13.391 | 11 |
| 194 | O 49 | 0.0000 0.0070 −0.0187 | 0.55 | 5.439 | 11 |
| 195 | O 49 | −0.0153 0.0129 −0.0000 | 5.05 | 25.363 | 11 |
| 196 | O 51 | −0.0128 −0.0154 −0.0000 | 2.16 | 12.706 | 11 |
| 197 | O 51 | 0.0000 0.0070 −0.0187 | 6.18 | 29.969 | 11 |
| 198 | O 51 | −0.0153 0.0129 −0.0000 | 1.44 | 6.933 | 11 |
| 199 | O 53 | −0.0128 −0.0154 −0.0000 | 2.17 | 11.806 | 11 |
| 200 | O 53 | 0.0000 0.0070 −0.0187 | 4.20 | 22.386 | 11 |
| 201 | O 53 | −0.0153 0.0129 −0.0000 | 2.39 | 11.700 | 11 |
| 202 | O 55 | −0.0128 −0.0154 −0.0000 | 4.12 | 20.427 | 11 |
| 203 | O 55 | 0.0000 0.0070 −0.0187 | 1.17 | 5.827 | 11 |
| 204 | O 55 | −0.0153 0.0129 −0.0000 | 4.26 | 20.913 | 11 |
| 205 | Sr 57 | −0.0128 −0.0154 −0.0000 | 1.42 | 6.506 | 11 |
| 206 | Sr 57 | 0.0000 0.0070 −0.0187 | 1.46 | 8.382 | 11 |
| 207 | Sr 57 | −0.0153 0.0129 −0.0000 | 1.37 | 7.521 | 11 |
| 208 | Sr 59 | −0.0128 −0.0154 −0.0000 | 1.20 | 7.298 | 11 |
| 209 | Sr 59 | 0.0000 0.0070 −0.0187 | 1.46 | 6.936 | 11 |
| 210 | Sr 59 | −0.0153 0.0129 −0.0000 | 0.88 | 7.753 | 11 |
| 211 | Sr 61 | −0.0128 −0.0154 −0.0000 | 1.50 | 8.497 | 11 |
| 212 | Sr 61 | 0.0000 0.0070 −0.0187 | 0.82 | 3.509 | 11 |
| 213 | Sr 61 | −0.0153 0.0129 −0.0000 | 1.32 | 6.442 | 11 |
| 214 | Mo 63 | −0.0128 −0.0154 −0.0000 | 8.42 | 41.702 | 11 |
| 215 | Mo 63 | 0.0000 0.0070 −0.0187 | 11.33 | 56.498 | 11 |
| 216 | Mo 63 | −0.0153 0.0129 −0.0000 | 8.25 | 42.055 | 11 |
| 217 | Mo 65 | −0.0128 −0.0154 −0.0000 | 7.94 | 43.897 | 11 |
| 218 | Mo 65 | 0.0000 0.0070 −0.0187 | 10.04 | 44.904 | 11 |
| 219 | Mo 65 | −0.0153 0.0129 −0.0000 | 8.22 | 42.006 | 11 |
| 220 | Mo 67 | −0.0128 −0.0154 −0.0000 | 9.92 | 48.834 | 11 |
| 221 | Mo 67 | 0.0000 0.0070 −0.0187 | 9.29 | 44.686 | 11 |
| 222 | Mo 67 | −0.0153 0.0129 −0.0000 | 9.29 | 45.963 | 11 |
| 223 | Mo 69 | −0.0128 −0.0154 −0.0000 | 12.43 | 59.172 | 11 |
| 224 | Mo 69 | 0.0000 0.0070 −0.0187 | 10.83 | 52.960 | 11 |
| 225 | Mo 69 | −0.0153 0.0129 −0.0000 | 12.56 | 66.097 | 12 |
| 226 | Mo 71 | −0.0128 −0.0154 −0.0000 | 10.77 | 52.843 | 11 |
| 227 | Mo 71 | 0.0000 0.0070 −0.0187 | 9.26 | 43.569 | 11 |
| 228 | Mo 71 | −0.0153 0.0129 −0.0000 | 10.39 | 52.679 | 11 |
| 229 | Mo 73 | −0.0128 −0.0154 −0.0000 | 9.96 | 47.953 | 11 |
| 230 | Mo 73 | 0.0000 0.0070 −0.0187 | 7.01 | 37.181 | 12 |
| 231 | Mo 73 | −0.0153 0.0129 −0.0000 | 8.99 | 41.005 | 11 |
| 232 | Mo 75 | −0.0128 −0.0154 −0.0000 | 9.24 | 44.565 | 11 |
| 233 | Mo 75 | 0.0000 0.0070 −0.0187 | 11.04 | 50.008 | 11 |
| 234 | Mo 75 | −0.0153 0.0129 −0.0000 | 11.62 | 54.988 | 11 |
| 235 | Sn 77 | −0.0128 −0.0154 −0.0000 | 4.49 | 21.691 | 11 |
| 236 | Sn 77 | 0.0000 0.0070 −0.0187 | 4.60 | 23.241 | 11 |
| 237 | Sn 77 | −0.0153 0.0129 −0.0000 | 4.93 | 24.850 | 11 |
| 238 | Sn 79 | −0.0128 −0.0154 −0.0000 | 4.38 | 20.509 | 11 |
| 239 | Sn 79 | 0.0000 0.0070 −0.0187 | 3.95 | 18.412 | 11 |
| 240 | Sn 79 | −0.0153 0.0129 −0.0000 | 4.57 | 21.731 | 11 |

## The run that the report quotes

```
DAV:   5    -0.109764137812E+04    0.24766E-02   -0.47536E-02  1584   0.107E+00    0.471E-01
DAV:   6    -0.109764138908E+04   -0.10962E-04   -0.76374E-03  1472   0.397E-01    0.271E-01
DAV:   7    -0.109764153351E+04   -0.14443E-03   -0.26745E-03  1560   0.223E-01    0.125E-01
DAV:   8    -0.109764150455E+04    0.28958E-04   -0.56369E-04  1528   0.130E-01    0.394E-02
DAV:   9    -0.109764151136E+04   -0.68133E-05   -0.19555E-04  1480   0.593E-02    0.252E-02
DAV:  10    -0.109764151150E+04   -0.13815E-06   -0.32102E-05  1096   0.273E-02    0.139E-02
DAV:  11    -0.109764151214E+04   -0.63771E-06   -0.93535E-06   720   0.223E-02
   1 F= -.10976415E+04 E0= -.10976415E+04  d E =-.106944E-46
```

```
  FREE ENERGIE OF THE ION-ELECTRON SYSTEM (eV)
  ---------------------------------------------------
  free  energy   TOTEN  =     -1097.64151214 eV

  energy  without entropy=    -1097.64151214  energy(sigma->0) =    -1097.64151214
 POSITION                                       TOTAL-FORCE (eV/Angst)
 -----------------------------------------------------------------------------------
     11.31429     -1.14621      1.79778         0.000116     -0.011144      0.007034
      3.89517     -1.14520      1.79651         0.013970      0.000345     -0.004999
     11.98452     -3.92941      3.59842        -0.016233      0.012262      0.011420
      4.56540     -3.92840      3.59715         0.001674      0.014075      0.031101
      5.33506     -1.35305      4.19805        -0.018582     -0.007918      0.006863
     12.75418     -1.35406      4.19932        -0.020711      0.010476      0.000237
      4.43424      3.91442      1.43763         0.002376     -0.007846     -0.005510
      5.74371     -3.41059      1.43796         0.010968     -0.014185     -0.003354
      2.77481      0.22623      4.01660        -0.002694      0.017671     -0.051553
     10.19393      0.22522      4.01787        -0.007862     -0.000133     -0.064497
     10.44827     -6.08479      6.21840        -0.011202     -0.037673     -0.042213
      9.13880      1.24022      6.21808        -0.015197     -0.031805     -0.039170
      7.31596     -3.07387      8.96705        -0.012793      0.003390      0.004569
      8.62543    -10.39889      8.96738        -0.005740      0.008608     -0.015683
      0.89053     -1.27955      5.54418         0.007629      0.008124      0.004713
      8.30965     -1.28056      5.54545         0.015635      0.036808     -0.041478
     11.11251     -6.54071      8.69519        -0.001166      0.001068      0.008304
      9.80304      0.78430      8.69487         0.004254      0.010813     -0.002320
      4.81761     -1.89486      9.33696        -0.004635     -0.006748     -0.020158
     12.23673     -1.89587      9.33823         0.002630     -0.004290     -0.009390
     10.82617     -2.75391      5.59084        -0.071562     -0.004269     -0.078067
      3.40705     -2.75290      5.58957         0.005462     -0.007005      0.008121
      9.42231     -2.24292      3.31529         0.074330      0.302872     -0.501615
      2.00319     -2.24191      3.31402         0.012997     -0.018077     -0.017736
      4.10546     -0.10662      6.69764        -0.007343      0.005053     -0.024815
     11.52457     -0.10764      6.69891        -0.005477      0.016296     -0.025037
     11.31296     -4.05251      7.86972         0.011395     -0.007965      0.001940
      3.89384     -4.05150      7.86845        -0.004872      0.006901     -0.004626
      2.51011      1.22558      1.39765         0.013873      0.001098      0.001458
      9.92922      1.22457      1.39892         0.016163     -0.035784      0.008493
      9.28887     -7.29872      3.08632         0.001642     -0.012172     -0.006440
      7.97940      0.02629      3.08599         0.010334     -0.031995     -0.017983
      9.55934     -4.79370      4.08668        -0.011346      0.038421     -0.081919
      8.24987      2.53131      4.08635        -0.017477      0.030291     -0.002807
      8.27398     -4.51357      1.31055         0.028025      0.007212     -0.002226
      6.96452      2.81145      1.31022         0.011226     -0.002109     -0.005061
      5.85976      3.91150      4.11204        -0.009425     -0.025211      0.003933
      7.16923     -3.41352      4.11236         0.033868     -0.013079     -0.042250
     13.28595     -2.48916      6.62664        -0.017080      0.027038     -0.040953
      5.86683     -2.48815      6.62538        -0.053717      0.027958     -0.058009
      4.89590      1.85072      8.53239        -0.002402      0.004399      0.000211
      6.20537     -5.47430      8.53272        -0.012254      0.001158     -0.000797
      4.19097      2.30163      5.76216         0.031246     -0.034235      0.010930
      5.50044     -5.02338      5.76249         0.023807     -0.028071      0.003525
      8.40456     -7.83444      7.95843        -0.000443     -0.012959     -0.010960
      7.09509     -0.50943      7.95811        -0.015832      0.036015     -0.017747
      8.78211     -1.36079      0.94202         0.000173     -0.022237      0.038731
      1.36299     -1.35978      0.94076        -0.005600     -0.010933      0.012803
      6.58768      0.85358      5.36372         0.017020      0.017440     -0.026383
      7.89714     -6.47143      5.36405         0.011781      0.015847     -0.029348
      5.17711      1.23179      2.81987        -0.009673     -0.019808      0.009480
      6.48658     -6.09322      2.82020        -0.012432     -0.014146      0.004181
      8.35984     -3.59384      6.41061         0.058707      0.091603     -0.166934
      7.05037      3.73117      6.41028        -0.001745     -0.009981     -0.020224
      2.10438     -1.80711      8.02051         0.006080     -0.000725      0.000349
      9.52350     -1.80812      8.02178         0.025739      0.020404      0.016767
      8.69173     -5.42787      7.99152        -0.004813      0.047329     -0.044821
      7.38226      1.89715      7.99119        -0.002334      0.000168     -0.005704
     10.56940     -3.69867      1.56283        -0.001470     -0.016959     -0.044035
      9.25993      3.62635      1.56250        -0.039814      0.014839      0.000930
     13.74869     -0.98258      1.53163         0.002558     -0.010500      0.000008
      6.32957     -0.98157      1.53036        -0.015150      0.000696     -0.011486
      9.21986     -3.22779      4.74582        -0.123362     -0.410668      1.058747
      1.80071     -3.23373      4.76330        -0.011488      0.012231      0.014511
      9.58506     -6.93220      4.90114        -0.031133     -0.020517      0.072173
      8.27559      0.39281      4.90082        -0.042484     -0.014979      0.090993
     12.15575     -5.63875      7.60933         0.003117      0.019868      0.011558
      4.73664     -5.63774      7.60806         0.022199     -0.002457      0.026021
      5.30299      2.40669      1.42169         0.001960      0.033602      0.013989
      6.61246     -4.91833      1.42202        -0.020401      0.027852      0.008069
      2.34499     -0.36220      2.07566        -0.007755      0.011085      0.039418
      9.76411     -0.36321      2.07692         0.001166      0.130963     -0.016009
     12.96348     -3.10835      4.74253         0.022624     -0.001769      0.006355
      5.54437     -3.10734      4.74126         0.009295      0.003199      0.024399
      9.07346     -9.40195      7.63335         0.033084     -0.005904      0.043151
      7.76399     -2.07693      7.63302         0.115078     -0.161278     -0.025739
      4.03089     -2.01612      7.44245         0.011984      0.004694      0.000720
     11.45000     -2.01713      7.44372        -0.043491     -0.013506     -0.035712
      4.62613      0.53574      4.77026         0.011133      0.009718      0.023503
     12.04525      0.53473      4.77153         0.031869      0.001146      0.036063
 -----------------------------------------------------------------------------------
    total drift:                                0.000780      0.000820     -0.008774
```

## Frequencies at the wave vectors that the supercell holds, in THz

(0.500, 0.500, 0.000): 1.91 2.15 2.30 2.51 2.66 2.76 2.83 2.97 3.14 3.21 3.36 3.50 3.51 3.69 3.84 3.93 3.98 4.06 4.19 4.27 4.31 4.50 4.53 4.62 4.81 4.92 4.94 5.00 5.22 5.29 5.40 5.43 5.62 5.82 5.88 5.91 6.13 6.32 6.42 6.50 6.63 6.67 6.91 7.03 7.17 7.30 7.44 7.57 7.60 7.75 7.96 8.10 8.24 8.33 8.56 8.59 8.92 8.98 9.22 9.37 9.41 9.61 9.67 9.83 10.10 10.22 10.38 10.51 10.87 10.99 11.03 11.24 11.30 11.44 11.56 11.71 11.83 12.02 12.07 12.24 12.57 12.70 12.80 13.09 13.48 13.80 14.17 14.41 14.68 14.86 15.22 15.45 15.92 16.92 18.18 19.05 19.37 20.23 20.81 21.32 22.25 22.68 22.96 23.15 24.26 24.70 25.03 25.20 25.36 25.88 26.78 26.92 27.51 27.83 27.87 28.12 28.31 28.61 28.88 29.79
